# The study of a defect for F3-1: Sr5Ti9Hg3PbO27

Its self-consistent runs, the preliminary ones and those for corrections included. Energies and band edges depend on the cutoff and k-points, and different programs and functionals share no zero. A gap that is reported also takes in k-points off these meshes
| Program | Functional | Cutoff (eV) | Cell | Å³/atom | k-points | Energy (eV) | Band edges on its mesh (eV) | Pressure (GPa) | Largest force (eV/Å) |
| --- | --- | --- | --- | --- | --- | --- | --- | --- | --- |
| Our DFT code | r2scan+rvv10 | 500 | Sr5Pb1Hg3Ti9O27 | 11.768 | 13 | −109097.49494 | 10.3374 12.5816 | −0.051 | 0.0620 |
| Our DFT code | r2scan+rvv10 | 500 | Sr5Pb1Hg3Ti9O27 | 11.748 | 13 | −109097.49770 | 10.3737 12.5984 | −0.001 | 0.0067 |
| Our DFT code | r2scan+rvv10 | 500 | Sr5Pb1Hg3Ti9O27 | 11.748 | 42 | −109097.49777 | 10.3674 12.5802 | −0.001 | 0.0070 |
| Our DFT code | r2scan (the frozen core as stored) | 500 | Sr5Pb1Hg3Ti9O27 | 11.748 | 13 | −109130.49159 | 10.3846 12.6252 | 1.547 | 0.0280 |
| Our DFT code | r2scan (the frozen core as stored) | 500 | Sr5Pb1Hg3Ti9O27 | 11.748 | 42 | −109130.49166 | 10.3783 12.6066 | 1.547 | 0.0278 |
| Our DFT code | r2scan (the frozen core as stored) | 500 | Sr5Pb1Hg3Ti9O27 | 11.748 | 42 | −109130.49166 | 10.3783 12.6066 |  |  |
| Our DFT code | hse06 (the frozen core as stored) | 500 | Sr5Pb1Hg3Ti9O27 | 11.748 | 6 | −108953.38007 | 9.8912 12.9966 |  |  |
| Our DFT code | r2scan (the frozen core as stored) | 500 | Sr5Pb1Hg3Ti9O27 | 11.748 | 22 | −109130.49159 | 10.3846 12.6252 | 1.547 | 0.0279 |
| VASP | r2scan | 420 | Sr5Pb1Hg3Ti9O27 | 11.748 | 22 | −687.14435 |  | 0.180 | 0.1473 |
| VASP | r2scan+rvv10 | 420 | Sr5Pb1Hg3Ti9O27 | 11.748 | 22 | −678.79536 |  | −1.268 | 0.1669 |
| Our DFT code | r2scan | 500 | Sr5Pb1Hg3Ti9O27 | 11.748 | 13 | −109130.49726 | 10.3872 12.6283 | 1.592 | 0.0261 |
| Our DFT code | r2scan | 500 | Sr5Pb1Hg3Ti9O27 | 11.748 | 42 | −109130.49733 | 10.3808 12.6097 | 1.592 | 0.0260 |
| Our DFT code | r2scan | 500 | Sr5Pb1Hg3Ti9O27 | 11.748 | 13 | −109130.49726 | 10.3872 12.6283 |  |  |
| Our DFT code | r2scan | 500 | Sr5Pb1Hg3Ti9O27 | 11.748 | 22 | −109130.49723 | 10.3573 12.6097 |  |  |
| VASP | r2scan+rvv10 | 420 | Hg1 | 26.759 | 231 | −49.05232 |  | −0.765 | 0.0000 |
| VASP | r2scan+rvv10 | 420 | Pb1 | 31.126 | 72 | −55.89972 |  | −0.529 | 0.0000 |
| VASP | r2scan+rvv10 | 420 | Sr1 | 56.701 | 45 | −14.82894 |  | −0.125 | 0.0000 |
| VASP | r2scan+rvv10 | 420 | Ti2 | 17.303 | 120 | −25.39404 |  | −0.766 | 0.0000 |
| Our DFT code | r2scan+rvv10 (spin) | 500 | Hg4O4 | 16.745 | 20 | −57564.62971 | 9.7806 11.4703 | −2.046 | 0.0794 |
| Our DFT code | r2scan+rvv10 | 500 | Hg4O4 | 16.020 | 16 | −57564.67116 | 10.6631 12.1802 | 0.017 | 0.0030 |
| Our DFT code | r2scan+rvv10 | 500 | Hg4O4 | 16.021 | 16 | −57564.67117 | 10.6610 12.1772 | −0.005 | 0.0015 |
| Our DFT code | r2scan+rvv10 | 500 | Hg4O4 | 16.021 | 60 | −57564.67091 | 10.6192 12.1773 | −0.003 | 0.0018 |
| Our DFT code | r2scan+rvv10 (spin) | 500 | Ti4O8 | 10.222 | 20 | −14580.27768 | 8.6638 11.7497 | −1.374 | 0.0415 |
| Our DFT code | r2scan+rvv10 | 500 | Ti4O8 | 10.153 | 16 | −14580.28226 | 8.7747 11.8336 | 0.028 | 0.0074 |
| Our DFT code | r2scan+rvv10 | 500 | Ti4O8 | 10.153 | 63 | −14580.28225 | 8.7747 11.8645 | 0.028 | 0.0074 |
| Our DFT code | r2scan+rvv10 (spin) | 500 | Ti6Pb2O14 | 12.158 | 14 | −46842.69375 | 8.5295 10.8957 | −1.245 | 0.0798 |
| Our DFT code | r2scan+rvv10 | 500 | Ti6Pb2O14 | 12.056 | 10 | −46842.70625 | 8.6325 11.0306 | −0.009 | 0.0410 |
| Our DFT code | r2scan+rvv10 | 500 | Ti6Pb2O14 | 12.056 | 48 | −46842.70622 | 8.6898 11.0302 | −0.009 | 0.0409 |
| Our DFT code | r2scan+rvv10 (spin) | 500 | Sr2Ti2O6 | 11.924 | 12 | −15543.64277 | 9.6052 11.8799 | −1.482 | 0.0113 |
| Our DFT code | r2scan+rvv10 | 500 | Sr2Ti2O6 | 11.826 | 12 | −15543.64790 | 9.7120 12.0133 | 0.056 | 0.0113 |
| Our DFT code | r2scan+rvv10 | 500 | Sr2Ti2O6 | 11.826 | 40 | −15543.64903 | 9.7116 12.0141 | 0.054 | 0.0113 |
| Our DFT code | r2scan+rvv10 (spin) | 500 | Pb4O8 | 13.766 | 16 | −52207.79342 | 7.6969 7.7848 | −1.906 | 0.0289 |
| Our DFT code | r2scan+rvv10 | 500 | Pb4O8 | 13.530 | 26 | −52207.81043 | 7.9953 8.0658 | 0.056 | 0.0278 |
| Our DFT code | r2scan+rvv10 | 500 | Pb4O8 | 13.530 | 100 | −52207.80867 | 8.0199 8.0674 | 0.021 | 0.0286 |
| Our DFT code | r2scan+rvv10 (spin) | 420 | Pb4O8 | 13.530 | 30 | −52205.34794 |  | 8.005 | 0.1603 |
| Our DFT code | r2scan+rvv10 | 420 | Pb4O8 | 13.530 | 30 | −52207.77672 | 7.9958 8.0667 | 0.041 | 0.0271 |

Its other runs
| Program | Run | Functional | Cutoff or basis | Atoms | k-mesh | Charge | Energy (eV) | Levels round the gap (eV) |
| --- | --- | --- | --- | --- | --- | --- | --- | --- |
| VASP | supercell | pbesol | 300 eV | 90 | one point |  | −702.17838 | 3.425 3.580 5.647 5.760 |
| VASP | supercell | pbesol | 300 eV | 89 | one point | +2 | −704.11904 | 3.367 3.444 5.507 5.645 |
| VASP | supercell | pbesol | 300 eV | 89 | one point | +2 | −703.67065 | 3.394 3.484 5.525 5.670 |
| VASP | supercell | pbesol | 300 eV | 89 | one point | +2 | −703.94866 | 3.421 3.513 5.585 5.705 |
| VASP | supercell | pbesol | 300 eV | 89 | one point |  | −694.18568 | 3.458 3.934 5.602 5.751 |
| VASP | supercell | pbesol | 300 eV | 89 | one point |  | −694.18730 | 3.455 3.947 5.602 5.749 |
| VASP | supercell | pbesol | 300 eV | 89 | one point |  | −694.18606 | 3.455 3.947 5.602 5.749 |
| VASP | supercell | pbesol | 300 eV | 89 | one point | +1 | −698.95205 | 3.385 4.818 5.578 5.657; 3.347 3.399 5.032 5.595 |
| VASP | supercell | pbesol | 300 eV | 89 | one point | +1 | −698.54688 | 3.459 4.665 5.617 5.738; 3.365 3.468 4.887 5.625 |
| VASP | supercell | pbesol | 300 eV | 89 | one point | +1 | −698.95313 | 3.385 4.815 5.578 5.657; 3.348 3.398 5.031 5.594 |
| VASP | supercell | r2scan+rvv10 | 420 eV | 90 | one point |  | −1357.73576 | 3.090 3.238 5.659 5.761 |
| VASP | supercell | r2scan+rvv10 | 420 eV | 89 | one point | +2 | −1358.43632 | 3.013 3.104 5.498 5.680 |
| VASP | supercell | r2scan+rvv10 | 420 eV | 89 | one point |  | −1348.68398 | 3.119 3.722 5.640 5.778 |
| VASP | supercell | r2scan+rvv10 | 420 eV | 89 | one point | +1 | −1353.41243 | 3.053 4.651 5.617 5.678; 3.010 3.071 5.114 5.644 |
| VASP | supercell distorted for a carrier | pbesol | 300 eV | 89 | one point | +2 | −703.61666 | 3.387 3.433 4.784 5.620 |
| VASP | supercell distorted for a carrier | pbesol | 300 eV | 89 | one point | +2 | −703.67903 | 3.388 3.431 4.842 5.574 |
| VASP | supercell distorted for a carrier | r2scan+rvv10 | 420 eV | 89 | one point | +2 | −1357.77703 | 3.071 3.123 4.510 5.585 |
| VASP | supercell | pbesol | 300 eV | 89 | one point | +2 | −704.12277 | 3.374 3.454 5.502 5.636 |
| VASP | supercell | pbesol | 300 eV | 90 | one point |  | −702.17560 | 3.430 3.583 5.642 5.748 |
| VASP | supercell | r2scan+rvv10 | 420 eV | 89 | one point | +1 | −1352.29340 | 3.109 3.162 5.636 5.761; 3.071 3.144 3.505 5.639 |
